# Phonons of MgZn2Sn2OF8 in DFT: Mg5Zn8Sn5O4F28

Calculated with VASP (r²SCAN+rVV10) and phonopy.

## The displacements

| Run | Atom | Displacement (Å) | Energy above the undisplaced cell (meV) | Restoring force over displacement (eV/Å²) | Electronic steps |
| --- | --- | --- | --- | --- | --- |
| 1 | O 1 | 0.0022 −0.0133 −0.0147 | 1.96 | 8.944 | 16 |
| 2 | O 1 | −0.0022 −0.0133 0.0147 | 1.96 | 8.943 | 13 |
| 3 | O 1 | −0.0197 0.0035 −0.0000 | 1.85 | 9.439 | 16 |
| 4 | F 5 | 0.0022 −0.0133 −0.0147 | 0.73 | 3.869 | 16 |
| 5 | F 5 | −0.0022 −0.0133 0.0147 | 2.35 | 11.922 | 15 |
| 6 | F 5 | −0.0197 0.0035 −0.0000 | 1.22 | 6.892 | 13 |
| 7 | F 7 | 0.0022 −0.0133 −0.0147 | 2.11 | 11.106 | 14 |
| 8 | F 7 | −0.0022 −0.0133 0.0147 | 0.67 | 3.130 | 17 |
| 9 | F 7 | −0.0197 0.0035 −0.0000 | 0.74 | 3.829 | 16 |
| 10 | F 9 | 0.0022 −0.0133 −0.0147 | 0.75 | 3.878 | 16 |
| 11 | F 9 | −0.0022 −0.0133 0.0147 | 1.91 | 9.969 | 12 |
| 12 | F 9 | −0.0197 0.0035 −0.0000 | 1.14 | 6.182 | 16 |
| 13 | F 11 | 0.0022 −0.0133 −0.0147 | 0.56 | 3.068 | 14 |
| 14 | F 11 | −0.0022 −0.0133 0.0147 | 2.27 | 11.009 | 16 |
| 15 | F 11 | −0.0197 0.0035 −0.0000 | 0.64 | 3.357 | 15 |
| 16 | F 13 | 0.0022 −0.0133 −0.0147 | 1.94 | 9.949 | 14 |
| 17 | F 13 | −0.0022 −0.0133 0.0147 | 0.76 | 3.823 | 16 |
| 18 | F 13 | −0.0197 0.0035 −0.0000 | 1.85 | 8.820 | 17 |
| 19 | F 17 | 0.0022 −0.0133 −0.0147 | 2.35 | 11.860 | 13 |
| 20 | F 17 | −0.0022 −0.0133 0.0147 | 0.83 | 3.918 | 16 |
| 21 | F 17 | −0.0197 0.0035 −0.0000 | 1.65 | 9.058 | 16 |
| 22 | F 21 | 0.0022 −0.0133 −0.0147 | 1.13 | 5.831 | 16 |
| 23 | F 21 | −0.0022 −0.0133 0.0147 | 0.72 | 4.231 | 16 |
| 24 | F 21 | −0.0197 0.0035 −0.0000 | 1.46 | 6.667 | 16 |
| 25 | F 31 | 0.0022 −0.0133 −0.0147 | 0.97 | 4.242 | 15 |
| 26 | F 31 | −0.0022 −0.0133 0.0147 | 1.16 | 5.580 | 16 |
| 27 | F 31 | −0.0197 0.0035 −0.0000 | 2.07 | 10.057 | 16 |
| 28 | Mg 37 | 0.0022 −0.0133 −0.0147 | 2.30 | 11.498 | 16 |
| 29 | Mg 37 | −0.0022 −0.0133 0.0147 | 2.46 | 12.313 | 18 |
| 30 | Mg 37 | −0.0197 0.0035 −0.0000 | 2.50 | 12.589 | 13 |
| 31 | Mg 39 | 0.0022 −0.0133 −0.0147 | 2.47 | 12.320 | 18 |
| 32 | Mg 39 | −0.0022 −0.0133 0.0147 | 2.30 | 11.492 | 16 |
| 33 | Mg 39 | −0.0197 0.0035 −0.0000 | 2.59 | 12.957 | 17 |
| 34 | Zn 41 | 0.0022 −0.0133 −0.0147 | 1.85 | 10.783 | 13 |
| 35 | Zn 41 | −0.0022 −0.0133 0.0147 | 1.87 | 9.429 | 16 |
| 36 | Zn 41 | −0.0197 0.0035 −0.0000 | 2.09 | 10.649 | 14 |
| 37 | Zn 43 | 0.0022 −0.0133 −0.0147 | 2.12 | 10.133 | 17 |
| 38 | Zn 43 | −0.0022 −0.0133 0.0147 | 2.13 | 11.237 | 15 |
| 39 | Zn 43 | −0.0197 0.0035 −0.0000 | 1.99 | 10.098 | 18 |
| 40 | Sn 49 | 0.0022 −0.0133 −0.0147 | 2.54 | 11.996 | 14 |
| 41 | Sn 49 | −0.0022 −0.0133 0.0147 | 1.63 | 6.849 | 16 |
| 42 | Sn 49 | −0.0197 0.0035 −0.0000 | 1.47 | 7.681 | 15 |
| 43 | Sn 51 | 0.0022 −0.0133 −0.0147 | 1.63 | 6.834 | 16 |
| 44 | Sn 51 | −0.0022 −0.0133 0.0147 | 2.51 | 12.038 | 14 |
| 45 | Sn 51 | −0.0197 0.0035 −0.0000 | 1.75 | 8.951 | 17 |
| 46 | O 1 | −0.0022 0.0133 0.0147 | 1.63 | 9.017 | 12 |
| 47 | O 1 | 0.0022 0.0133 −0.0147 | 1.64 | 9.018 | 15 |
| 48 | O 1 | 0.0197 −0.0035 0.0000 | 1.92 | 9.385 | 16 |
| 49 | F 5 | −0.0022 0.0133 0.0147 | 0.83 | 3.929 | 15 |
| 50 | F 5 | 0.0022 0.0133 −0.0147 | 2.40 | 11.860 | 16 |
| 51 | F 5 | 0.0197 −0.0035 0.0000 | 1.45 | 6.635 | 16 |
| 52 | F 7 | −0.0022 0.0133 0.0147 | 2.26 | 10.975 | 17 |
| 53 | F 7 | 0.0022 0.0133 −0.0147 | 0.58 | 3.122 | 15 |
| 54 | F 7 | 0.0197 −0.0035 0.0000 | 0.78 | 3.797 | 15 |
| 55 | F 9 | −0.0022 0.0133 0.0147 | 0.77 | 3.857 | 14 |
| 56 | F 9 | 0.0022 0.0133 −0.0147 | 2.00 | 9.852 | 17 |
| 57 | F 9 | 0.0197 −0.0035 0.0000 | 1.39 | 6.512 | 13 |
| 58 | F 11 | −0.0022 0.0133 0.0147 | 0.67 | 3.193 | 12 |
| 59 | F 11 | 0.0022 0.0133 −0.0147 | 2.13 | 11.090 | 17 |
| 60 | F 11 | 0.0197 −0.0035 0.0000 | 0.70 | 3.401 | 13 |
| 61 | F 13 | −0.0022 0.0133 0.0147 | 2.02 | 9.894 | 17 |
| 62 | F 13 | 0.0022 0.0133 −0.0147 | 0.78 | 3.900 | 12 |
| 63 | F 13 | 0.0197 −0.0035 0.0000 | 1.55 | 8.314 | 13 |
| 64 | F 17 | −0.0022 0.0133 0.0147 | 2.35 | 11.913 | 17 |
| 65 | F 17 | 0.0022 0.0133 −0.0147 | 0.74 | 3.892 | 16 |
| 66 | F 17 | 0.0197 −0.0035 0.0000 | 1.88 | 8.661 | 15 |
| 67 | F 21 | −0.0022 0.0133 0.0147 | 1.16 | 5.620 | 15 |
| 68 | F 21 | 0.0022 0.0133 −0.0147 | 0.98 | 4.249 | 16 |
| 69 | F 21 | 0.0197 −0.0035 0.0000 | 1.22 | 6.834 | 14 |
| 70 | F 31 | −0.0022 0.0133 0.0147 | 0.70 | 4.217 | 13 |
| 71 | F 31 | 0.0022 0.0133 −0.0147 | 1.10 | 5.830 | 12 |
| 72 | F 31 | 0.0197 −0.0035 0.0000 | 1.95 | 10.134 | 14 |
| 73 | Zn 41 | −0.0022 0.0133 0.0147 | 2.00 | 9.567 | 17 |
| 74 | Zn 41 | 0.0022 0.0133 −0.0147 | 1.91 | 10.720 | 14 |
| 75 | Zn 41 | 0.0197 −0.0035 0.0000 | 2.36 | 12.527 | 15 |
| 76 | Zn 43 | −0.0022 0.0133 0.0147 | 1.99 | 10.586 | 16 |
| 77 | Zn 43 | 0.0022 0.0133 −0.0147 | 2.10 | 9.990 | 17 |
| 78 | Zn 43 | 0.0197 −0.0035 0.0000 | 2.28 | 11.793 | 17 |
| 79 | Sn 49 | −0.0022 0.0133 0.0147 | 2.42 | 12.756 | 17 |
| 80 | Sn 49 | 0.0022 0.0133 −0.0147 | 1.20 | 7.246 | 16 |
| 81 | Sn 49 | 0.0197 −0.0035 0.0000 | 1.55 | 7.403 | 16 |
| 82 | Sn 51 | −0.0022 0.0133 0.0147 | 1.20 | 7.261 | 17 |
| 83 | Sn 51 | 0.0022 0.0133 −0.0147 | 2.42 | 12.741 | 16 |
| 84 | Sn 51 | 0.0197 −0.0035 0.0000 | 1.79 | 8.756 | 16 |
| 85 | Mg 37 | −0.0022 0.0133 0.0147 | 2.29 | 11.499 | 14 |
| 86 | Mg 37 | 0.0022 0.0133 −0.0147 | 2.46 | 12.313 | 17 |
| 87 | Mg 37 | 0.0197 −0.0035 0.0000 | 2.52 | 12.589 | 14 |
| 88 | Mg 39 | −0.0022 0.0133 0.0147 | 2.47 | 12.320 | 14 |
| 89 | Mg 39 | 0.0022 0.0133 −0.0147 | 2.30 | 11.492 | 14 |
| 90 | Mg 39 | 0.0197 −0.0035 0.0000 | 2.59 | 12.957 | 16 |

## The run that the report quotes

```
DAV:  10    -0.540508219725E+03    0.85805E-04   -0.12842E-04 10128   0.134E-01    0.843E-03
DAV:  11    -0.540508266919E+03   -0.47194E-04   -0.65170E-05  8352   0.753E-02    0.539E-03
DAV:  12    -0.540508241055E+03    0.25864E-04   -0.10827E-05  6056   0.675E-02    0.337E-03
DAV:  13    -0.540508210427E+03    0.30628E-04   -0.63107E-06  5128   0.335E-02    0.140E-03
DAV:  14    -0.540508214785E+03   -0.43583E-05   -0.19380E-06  4184   0.195E-02    0.109E-03
DAV:  15    -0.540508219039E+03   -0.42534E-05   -0.12986E-06  4160   0.196E-02    0.717E-04
DAV:  16    -0.540508218530E+03    0.50890E-06   -0.95647E-07  4136   0.141E-02
   1 F= -.54050822E+03 E0= -.54050822E+03  d E =-.407538E-16
```

```
  FREE ENERGIE OF THE ION-ELECTRON SYSTEM (eV)
  ---------------------------------------------------
  free  energy   TOTEN  =      -540.50821853 eV

  energy  without entropy=     -540.50821853  energy(sigma->0) =     -540.50821853
 POSITION                                       TOTAL-FORCE (eV/Angst)
 -----------------------------------------------------------------------------------
      0.20414     -2.23758     -1.34284        -0.004633      0.013484     -0.000397
      0.20414     -7.09320     -1.34284        -0.004549      0.014069      0.000332
     -0.20414     -7.47367      1.34284        -0.004752     -0.013495      0.000320
     -0.20414     -2.61805      1.34284        -0.004690     -0.013994     -0.000463
     -6.81230     -2.73096     -4.40260         0.021016     -0.007804      0.014897
     -7.62885     -2.73096      0.96875         0.004661      0.001885      0.003905
     -4.10979     -5.23634      3.86822         0.001047     -0.006118     -0.002046
     -3.29325     -5.23634     -1.50313        -0.003694      0.002064     -0.002350
     -8.99378     -4.48008      2.36593        -0.003181      0.004751     -0.000181
     -8.17724     -4.48008     -3.00542         0.048755      0.014677      0.006855
     -3.70152     -4.47491      1.18254         0.001552      0.002804     -0.001568
     -2.88498     -4.47491     -4.18881        -0.002773      0.002358      0.003376
     -5.03904     -6.90790      0.30733         0.006484      0.001113      0.003130
     -5.03904     -2.05227      0.30733         0.007078      0.000905     -0.002467
     -4.63076     -2.80335     -2.37835         0.066452      0.016736      0.006410
     -5.44731     -2.80335      2.99300         0.007391      0.002805     -0.002184
     -7.22058     -2.12467     -1.71693         0.027791     -0.026608     -0.013754
     -8.03712     -2.12467      3.65443         0.006560     -0.002252      0.000197
     -6.81224     -4.55248      4.39018         0.008623      0.001687      0.004905
     -5.99570     -4.55248     -0.98117         0.024738     -0.007996      0.016150
    -11.31167     -4.40754      0.68068        -0.004141     -0.008563      0.004425
    -11.31167      0.44808      0.68068        -0.008154     -0.010486      0.002644
     -6.40397     -5.15876      1.70450         0.010360     -0.001925      0.001161
     -5.58743     -5.15876     -3.66685         0.032302     -0.028979     -0.014631
     -8.58551     -0.37554     -0.31975        -0.001797     -0.002189      0.000742
     -8.58551     -5.23116     -0.31975        -0.002322     -0.002049      0.006253
     -9.51475     -2.04709     -3.88064        -0.014965      0.007029     -0.005274
    -10.33130     -2.04709      1.49071        -0.010291     -0.000972     -0.004948
     -2.31288     -2.87589     -0.69310        -0.008747      0.002957     -0.006509
     -2.31288     -7.73151     -0.69310        -0.004769      0.004837     -0.004683
    -10.90340     -0.44807     -2.00500        -0.005479      0.009687      0.004128
    -10.90340     -5.30370     -2.00500        -0.007988      0.009247      0.004812
     -2.72115     -6.83536      1.99258        -0.006996     -0.004769     -0.004011
     -2.72115     -1.97974      1.99258        -0.004610     -0.004203     -0.004774
     -9.92303     -2.80853     -1.19497        -0.013234     -0.002867      0.000059
    -10.73957     -2.80853      4.17639        -0.008952     -0.002445     -0.004716
     -6.81227     -6.06953     -0.00621        -0.020876     -0.006338      0.001230
     -6.81227     -1.21391     -0.00621        -0.020277     -0.009564     -0.020996
     -6.38431     -3.64523     -2.69187        -0.254073      0.051202     -0.038790
     -7.22055     -3.64172      2.67947        -0.011806     -0.001002     -0.000907
     -9.41463     -3.59722      0.53729         0.000789     -0.005323     -0.012706
     -8.59808     -3.59722     -4.83407         0.016667     -0.008313      0.022603
     -9.00635     -1.25841     -2.14839         0.014416     -0.012725      0.007635
     -9.82290     -1.25841      3.22296         0.007171      0.021150      0.001112
     -4.20992     -3.68622     -0.54971         0.018505      0.001459      0.038692
     -5.02646     -3.68622      4.82164         0.002592      0.004392      0.002832
     -4.61819     -6.02502      2.13597         0.010463      0.017282     -0.015829
     -3.80165     -6.02502     -3.23538         0.017765     -0.016963     -0.009451
    -12.36820     -6.07495      0.05776         0.010179      0.009134     -0.002186
    -12.36820     -1.21932      0.05776         0.010047      0.011931     -0.001544
     -0.84807     -3.64713     -2.75586         0.010021      0.011078      0.005624
     -1.66462     -3.64713      2.61549         0.006287      0.010868      0.006047
    -12.77648     -3.63630      2.74344         0.008839     -0.010396     -0.002380
    -11.95993     -3.63630     -2.62792         0.012529     -0.010720     -0.002659
     -1.25634     -1.20849     -0.07018         0.008243     -0.009961      0.006257
     -1.25634     -6.06411     -0.07018         0.008424     -0.012571      0.005668
 -----------------------------------------------------------------------------------
    total drift:                                0.000549     -0.000415     -0.000036
```

## Frequencies at the wave vectors that the supercell holds, in THz

(0.500, 0.500, 0.000): 1.76 1.76 2.02 2.06 2.21 2.24 2.51 2.66 2.71 2.94 2.95 3.17 3.36 3.61 3.63 3.69 3.77 3.83 3.99 4.22 4.56 4.60 4.65 4.71 4.78 4.78 4.92 5.06 5.08 5.21 5.36 5.41 5.54 5.59 5.64 5.70 6.04 6.21 6.33 6.46 6.60 6.86 6.90 7.11 7.25 7.40 7.69 7.78 7.94 8.06 9.03 9.16 9.32 9.39 9.97 10.04 10.15 10.18 10.38 10.45 10.79 10.84 11.40 11.42 11.95 11.99 12.04 12.16 12.22 12.52 12.83 13.01 13.31 13.66 13.76 14.19 14.43 14.47 14.66 14.77 14.98 15.44 15.46 15.70

Further known sources of error: the phonons' missing dipole–dipole term.
